# A search for the whole electrode reaction for S1: Zn3BP3O12

Its self-consistent runs, the preliminary ones and those for corrections included. Energies and band edges depend on the cutoff and k-points, and different programs and functionals share no zero
| Program | Functional | Cutoff (eV) | Cell | Å³/atom | k-points | Energy (eV) | Pressure (GPa) | Largest force (eV/Å) |
| --- | --- | --- | --- | --- | --- | --- | --- | --- |
| VASP | r2scan+rvv10 (spin) | 500 | B1P1O4 | 10.578 | 14 | −54.27957 |  | 0.0778 |
| VASP | r2scan+rvv10 | 600 | B1P1O4 | 10.249 | 14 | −54.29818 | 0.011 | 0.0051 |
| VASP | r2scan+rvv10 | 600 | B1P1O4 | 10.249 | 48 | −54.29821 | −0.064 | 0.0052 |
| VASP | r2scan+rvv10 (spin) | 500 | Zn4B6O13 | 9.021 | 4 | −206.47246 |  | 0.1612 |
| VASP | r2scan+rvv10 | 600 | Zn4B6O13 | 8.992 | 4 | −206.46932 | 0.078 | 0.0063 |
| VASP | r2scan+rvv10 | 600 | Zn4B6O13 | 8.992 | 10 | −206.47009 | 0.102 | 0.0051 |
| VASP | r2scan+rvv10 (spin) | 500 | Zn12P12O42 | 11.162 | 4 | −597.01555 |  | 0.3752 |
| VASP | r2scan+rvv10 | 600 | Zn12P12O42 | 10.908 | 4 | −597.24446 | −0.000 | 0.0108 |
| VASP | r2scan+rvv10 | 600 | Zn12P12O42 | 10.908 | 13 | −597.24611 | 0.113 | 0.0100 |
| VASP | r2scan+rvv10 (spin) | 500 | Li8B7 | 10.120 | 10 | −87.21470 |  | 0.0824 |
| VASP | r2scan+rvv10 | 600 | Li8B7 | 10.092 | 14 | −87.23189 | 0.002 | 0.0067 |
| VASP | r2scan+rvv10 | 600 | Li8B7 | 10.092 | 42 | −87.24188 | −0.116 | 0.0066 |
| VASP | r2scan+rvv10 (spin) | 500 | Li2O1 | 7.961 | 16 | −19.90133 |  | 0.0000 |
| VASP | r2scan+rvv10 | 600 | Li2O1 | 7.968 | 10 | −19.90801 | 0.002 | 0.0000 |
| VASP | r2scan+rvv10 | 600 | Li2O1 | 7.968 | 35 | −19.90823 | 0.003 | 0.0000 |
| VASP | r2scan+rvv10 (spin) | 500 | Li6P2 | 14.714 | 10 | −48.40952 |  | 0.0117 |
| VASP | r2scan+rvv10 | 600 | Li6P2 | 14.565 | 8 | −48.41711 | 0.006 | 0.0061 |
| VASP | r2scan+rvv10 | 600 | Li6P2 | 14.565 | 24 | −48.44381 | −0.128 | 0.0093 |
| VASP | r2scan+rvv10 (spin) | 500 | Li2Zn2 | 14.240 | 10 | −25.86136 |  | 0.0000 |
| VASP | r2scan+rvv10 | 600 | Li2Zn2 | 14.127 | 10 | −25.86707 | 0.001 | 0.0000 |
| VASP | r2scan+rvv10 (spin) | 500 | Li2Zn2 | 14.127 | 22 | −25.86771 |  | 0.0000 |
| VASP | r2scan+rvv10 | 500 | Li2Zn2 | 14.127 | 22 | −25.86771 |  | 0.0000 |
| VASP | r2scan+rvv10 | 600 | Li2Zn2 | 14.127 | 73 | −25.89588 | −0.265 | 0.0000 |
